# Self-consistent phonons for S306: CsAlSnAs2

Its self-consistent runs, the preliminary ones and those for corrections included. Energies and band edges depend on the cutoff and k-points, and different programs and functionals share no zero. A gap that is reported also takes in k-points off these meshes
| Program | Functional | Cutoff (eV) | Cell | Å³/atom | k-points | Energy (eV) | Band edges on its mesh (eV) | Pressure (GPa) | Largest force (eV/Å) |
| --- | --- | --- | --- | --- | --- | --- | --- | --- | --- |
| Our DFT code | r2scan+rvv10 | 500 | Cs2Al2Sn2As4 | 30.423 | 13 | −43979.33825 | 6.8728 7.8533 | 0.034 | 0.0581 |
| Our DFT code | r2scan+rvv10 | 500 | Cs2Al2Sn2As4 | 30.444 | 25 | −43979.35175 | 6.8688 7.9651 | −0.005 | 0.0019 |
| Our DFT code | r2scan+rvv10 | 500 | Cs2Al2Sn2As4 | 30.444 | 36 | −43979.35113 | 6.8877 7.8600 | −0.003 | 0.0091 |
| Our DFT code | r2scan+rvv10 | 500 | Cs2Al2Sn2As4 | 30.444 | 41 | −43979.35311 | 6.8852 8.0717 | −0.005 | 0.0016 |
| Our DFT code | r2scan+rvv10 | 500 | Cs6Al6Sn6As12 | 31.414 | 14 | −131936.29844 | 6.5697 7.6489 | −0.660 | 2.0877 |
| Our DFT code | r2scan+rvv10 | 500 | Cs6Al6Sn6As12 | 31.414 | 14 | −131936.56054 | 6.5288 7.6092 | 0.326 | 1.5791 |
| Our DFT code | r2scan+rvv10 | 500 | Cs6Al6Sn6As12 | 31.414 | 14 | −131936.82842 | 6.4787 7.6920 | −0.612 | 1.2641 |
| Our DFT code | r2scan+rvv10 | 500 | Cs6Al6Sn6As12 | 31.414 | 14 | −131936.40444 | 6.5242 7.6256 | −0.124 | 1.8374 |
| Our DFT code | r2scan+rvv10 | 500 | Cs6Al6Sn6As12 | 31.414 | 14 | −131936.72729 | 6.5849 7.7127 | −0.082 | 1.0842 |
| Our DFT code | r2scan+rvv10 | 500 | Cs6Al6Sn6As12 | 31.414 | 14 | −131936.82344 | 6.5235 7.7203 | −0.293 | 1.2615 |
| Our DFT code | r2scan+rvv10 | 500 | Cs6Al6Sn6As12 | 31.414 | 14 | −131936.56445 | 6.5286 7.6372 | 0.142 | 1.8228 |
| Our DFT code | r2scan+rvv10 | 500 | Cs6Al6Sn6As12 | 31.414 | 14 | −131936.35427 | 6.6335 7.6678 | 0.235 | 1.8584 |
| Our DFT code | r2scan+rvv10 | 500 | Cs6Al6Sn6As12 | 31.414 | 14 | −131936.91626 | 6.5480 7.6544 | −0.720 | 1.2082 |
| Our DFT code | r2scan+rvv10 | 500 | Cs6Al6Sn6As12 | 31.414 | 14 | −131936.66587 | 6.5942 7.6706 | −0.773 | 1.4129 |
| Our DFT code | r2scan+rvv10 | 500 | Cs6Al6Sn6As12 | 31.414 | 14 | −131936.65358 | 6.5037 7.7090 | −0.526 | 1.3559 |
| Our DFT code | r2scan+rvv10 | 500 | Cs6Al6Sn6As12 | 31.414 | 14 | −131936.44809 | 6.5141 7.6412 | −0.210 | 1.6032 |
| Our DFT code | r2scan+rvv10 | 500 | Cs6Al6Sn6As12 | 31.414 | 14 | −131936.69559 | 6.5401 7.6310 | −0.280 | 1.4851 |
| Our DFT code | r2scan+rvv10 | 500 | Cs6Al6Sn6As12 | 31.414 | 14 | −131936.73719 | 6.4705 7.7208 | −0.353 | 1.2117 |
